# Searches of neighbouring compositions: Zn4HI7

DFT here is VASP in r²SCAN+rVV10. “The potential” is a learned interatomic potential.

Zn7HI13, as DFT relaxed it:
P1; a 5.672, b 8.780, c 30.115, α 87.2, β 88.9, γ 89.4
Zn 0.189 0.590 0.511
Zn 0.217 0.333 0.431
Zn 0.726 0.111 0.359
Zn 0.234 0.888 0.288
Zn 0.742 0.664 0.218
Zn 0.742 0.413 0.139
Zn 0.252 0.187 0.069
Zn 0.759 0.962 0.999
Zn 0.777 0.710 0.919
Zn 0.289 0.482 0.847
Zn 0.805 0.245 0.782
Zn 0.207 0.112 0.727
Zn 0.273 0.963 0.630
Zn 0.676 0.827 0.576
H 0.475 0.834 0.617
H 0.003 0.239 0.741
I 0.441 0.335 0.507
I 0.493 0.439 0.067
I 0.959 0.088 0.433
I 0.462 0.828 0.500
I 0.478 0.861 0.361
I 0.964 0.585 0.436
I 0.992 0.635 0.290
I 0.479 0.365 0.359
I 0.497 0.412 0.214
I 0.982 0.139 0.286
I 0.000 0.165 0.143
I 0.482 0.911 0.214
I 0.498 0.934 0.071
I 0.986 0.665 0.143
I 0.007 0.708 0.994
I 0.960 0.059 0.571
I 0.514 0.468 0.923
I 0.013 0.209 0.996
I 0.026 0.239 0.857
I 0.529 0.965 0.924
I 0.521 0.012 0.785
I 0.034 0.734 0.845
I 0.034 0.853 0.700
I 0.538 0.492 0.772
I 0.937 0.577 0.586
I 0.445 0.222 0.657
Zn has 4 H/I at 1.66–2.66 Å.

The relaxation of Zn7HI13 on the coarser k-mesh, printed by the script:
step   energy/eV  volume/Å³  force/(eV/Å)  pressure/GPa  cycles
   1   -784.0122   1470.483        0.0687         0.184      26
   2  -784.03282    1500.06        0.0681        -0.065      15
   3  -784.04194   1497.557        0.0161         0.017      14

VASP's OSZICAR for Zn7HI13, on the final 4×3×1 k-mesh:
       N       E                     dE             d eps       ncg     rms          rms(c)
DAV:   1    -0.784253665819E+03   -0.78425E+03   -0.93277E+00  4845   0.194E+01    0.593E+00
DAV:   2    -0.784061997703E+03    0.19167E+00   -0.13113E+00  4830   0.184E+01    0.353E+00
DAV:   3    -0.784082331201E+03   -0.20333E-01   -0.36317E-01  4650   0.135E+01    0.113E+00
DAV:   4    -0.784074131051E+03    0.82001E-02   -0.77153E-02  4740   0.850E+00    0.241E-01
DAV:   5    -0.784077767943E+03   -0.36369E-02   -0.40108E-02  4665   0.192E+00    0.315E-01
DAV:   6    -0.784077978979E+03   -0.21104E-03   -0.33635E-03  4410   0.653E-01    0.306E-01
DAV:   7    -0.784077911707E+03    0.67271E-04   -0.20760E-03  4305   0.190E+00    0.327E-01
DAV:   8    -0.784080306958E+03   -0.23953E-02   -0.20354E-02  4050   0.511E+00    0.335E-01
DAV:   9    -0.784082905014E+03   -0.25981E-02   -0.61453E-03  5040   0.139E+00    0.415E-01
DAV:  10    -0.784081011168E+03    0.18938E-02   -0.13140E-03  4680   0.103E+00    0.357E-01
DAV:  11    -0.784078700098E+03    0.23111E-02   -0.27076E-03  4530   0.186E+00    0.254E-01
DAV:  12    -0.784078036661E+03    0.66344E-03   -0.30429E-03  5130   0.104E+00    0.154E-01
DAV:  13    -0.784078202198E+03   -0.16554E-03   -0.46161E-04  3285   0.240E-01    0.156E-01
DAV:  14    -0.784078073350E+03    0.12885E-03   -0.10331E-04  2565   0.172E-01    0.139E-01
DAV:  15    -0.784077874958E+03    0.19839E-03   -0.20862E-04  2895   0.298E-01    0.105E-01
DAV:  16    -0.784077713388E+03    0.16157E-03   -0.53415E-04  4005   0.544E-01    0.535E-02
DAV:  17    -0.784077724024E+03   -0.10636E-04   -0.13398E-04  3495   0.112E-01    0.418E-02
DAV:  18    -0.784077730841E+03   -0.68172E-05   -0.15571E-05  2370   0.534E-02
   1 F= -.78407773E+03 E0= -.78407773E+03  d E =-.685418E-12

Zn3HI5, as DFT relaxed it:
Pna21; a 13.572, b 9.342, c 9.699, α 90.0, β 90.0, γ 90.0
Zn 4a 0.004 0.462 0.423
Zn 4a 0.980 0.247 0.653
Zn 4a 0.268 0.710 0.941
H 4a 0.001 0.407 0.585
I 4a 0.103 0.292 0.257
I 4a 0.856 0.089 0.512
I 4a 0.856 0.902 0.154
I 4a 0.172 0.501 0.822
I 4a 0.913 0.285 0.904
Zn has 4 H/I at 1.65–2.63 Å.

The relaxation of Zn3HI5 on the coarser k-mesh, printed by the script:
step   energy/eV  volume/Å³  force/(eV/Å)  pressure/GPa  cycles
   1  -621.91654   1215.714        0.0813         0.081      15
   2  -621.91988   1240.171        0.0734        -0.104      14
   3   -621.9277   1230.573         0.006        -0.027      14
   4  -621.92737   1225.669        0.0088         0.104      14
   5  -621.92804   1229.775        0.0048         0.014      15

VASP's OSZICAR for Zn3HI5, on the final 3×3×2 k-mesh:
       N       E                     dE             d eps       ncg     rms          rms(c)
DAV:   1    -0.622121684825E+03   -0.62212E+03   -0.80660E+00  4800   0.237E+01    0.524E+00
DAV:   2    -0.621921447556E+03    0.20024E+00   -0.14765E+00  4920   0.224E+01    0.331E+00
DAV:   3    -0.621946284384E+03   -0.24837E-01   -0.32679E-01  4650   0.122E+01    0.138E+00
DAV:   4    -0.621938286891E+03    0.79975E-02   -0.65590E-02  4680   0.972E+00    0.220E-01
DAV:   5    -0.621941445912E+03   -0.31590E-02   -0.32912E-02  4515   0.153E+00    0.250E-01
DAV:   6    -0.621941839986E+03   -0.39407E-03   -0.34497E-03  4560   0.612E-01    0.326E-01
DAV:   7    -0.621942302950E+03   -0.46296E-03   -0.13048E-03  4440   0.101E+00    0.333E-01
DAV:   8    -0.621942338906E+03   -0.35955E-04   -0.33560E-04  4935   0.378E-01    0.280E-01
DAV:   9    -0.621942092679E+03    0.24623E-03   -0.16883E-04  4140   0.523E-01    0.221E-01
DAV:  10    -0.621941834662E+03    0.25802E-03   -0.36265E-04  4425   0.526E-01    0.172E-01
DAV:  11    -0.621941860347E+03   -0.25685E-04   -0.12412E-04  3465   0.606E-02    0.171E-01
DAV:  12    -0.621941853235E+03    0.71127E-05   -0.37205E-06  1920   0.393E-02
   1 F= -.62194185E+03 E0= -.62194185E+03  d E =-.989479E-16

Zn7H2I12, as DFT relaxed it:
C2; a 14.077, b 5.146, c 20.142, α 90.0, β 106.9, γ 90.0
Zn 4c 0.987 0.670 0.654
Zn 2b 0.000 0.190 0.500
Zn 4c 0.965 0.258 0.231
Zn 4c 0.824 0.737 0.077
H 4c 0.944 0.464 0.288
I 4c 0.114 0.948 0.609
I 4c 0.131 0.448 0.456
I 4c 0.121 0.964 0.289
I 4c 0.801 0.980 0.186
I 4c 0.992 0.480 0.121
I 4c 0.656 0.483 0.032
Zn has 4 H/I at 1.66–2.64 Å.

The relaxation of Zn7H2I12 on the coarser k-mesh, printed by the script:
step   energy/eV  volume/Å³  force/(eV/Å)  pressure/GPa  cycles
   1   -370.0247    684.888        0.0602        -0.328      11
   2  -369.99882    671.262        0.0694         0.631      13
   3   -370.0262    682.317        0.0114         0.224      13
   4  -370.02885    684.859        0.0182         0.194      11
   5  -370.02668    702.185        0.0237        -0.166      12
   6  -370.03036    700.041        0.0189         -0.18      13
   7  -370.03016    691.912        0.0397         0.028      16
   8  -370.03212    697.813        0.0094        -0.073      13

VASP's OSZICAR for Zn7H2I12, on the final 5×4×2 k-mesh:
       N       E                     dE             d eps       ncg     rms          rms(c)
DAV:   1    -0.370100898521E+03   -0.37010E+03   -0.42219E+00  7450   0.140E+01    0.405E+00
DAV:   2    -0.370040564707E+03    0.60334E-01   -0.62116E-01  8510   0.139E+01    0.255E+00
DAV:   3    -0.370042427079E+03   -0.18624E-02   -0.61874E-02  8410   0.721E+00    0.796E-01
DAV:   4    -0.370042393850E+03    0.33229E-04   -0.14646E-02  8160   0.332E+00    0.196E-01
DAV:   5    -0.370042502506E+03   -0.10866E-03   -0.29232E-03  7710   0.833E-01    0.227E-01
DAV:   6    -0.370042523218E+03   -0.20712E-04   -0.29221E-04  8190   0.209E-01    0.192E-01
DAV:   7    -0.370042525275E+03   -0.20572E-05   -0.17018E-04  7420   0.614E-01    0.445E-02
DAV:   8    -0.370042514455E+03    0.10820E-04   -0.20330E-04  8400   0.318E-01    0.442E-02
DAV:   9    -0.370042522659E+03   -0.82039E-05   -0.18695E-05  4700   0.157E-01    0.216E-02
DAV:  10    -0.370042540607E+03   -0.17948E-04   -0.12250E-05  4660   0.114E-01    0.434E-03
DAV:  11    -0.370042541491E+03   -0.88432E-06   -0.17962E-05  4640   0.557E-02
   1 F= -.37004254E+03 E0= -.37004254E+03  d E =-.569021E-14

Zn6HI11, as DFT relaxed it:
P1; a 7.989, b 8.293, c 11.298, α 97.2, β 99.8, γ 113.2
Zn 0.580 0.686 0.911
Zn 0.030 0.198 0.428
Zn 0.125 0.813 0.968
Zn 0.532 0.604 0.531
Zn 0.812 0.953 0.691
Zn 0.492 0.170 0.301
H 0.631 0.825 0.573
I 0.517 0.443 0.715
I 0.952 0.269 0.639
I 0.845 0.655 0.066
I 0.700 0.993 0.278
I 0.067 0.827 0.734
I 0.242 0.020 0.426
I 0.691 0.016 0.884
I 0.317 0.151 0.077
I 0.208 0.509 0.374
I 0.285 0.594 0.001
I 0.720 0.508 0.390
Zn has 4 H/I at 1.65–2.65 Å.

The relaxation of Zn6HI11 on the coarser k-mesh, printed by the script:
step   energy/eV  volume/Å³  force/(eV/Å)  pressure/GPa  cycles
   1  -332.77849    644.854        0.0846         0.056      13
   2  -332.78336    657.834        0.0888        -0.086      14
   3  -332.78642    657.998        0.0111         0.114      12
   4  -332.76201    672.669        0.1878        -0.188      13
   5  -332.78445     662.99        0.0258        -0.129      15
   6  -332.78593    661.033        0.0123        -0.184      12
   7  -332.75319    634.948         0.108         0.259      16
   8  -332.78698    653.991        0.0161         0.011      16
   9  -332.78742    655.532        0.0073         0.383      11
  10  -332.76076    677.138        0.1074        -0.366      13
  11  -332.78167    666.591        0.0454        -0.144      17
  12  -332.78471    663.688        0.0247        -0.044      14
  13  -332.78583     662.15        0.0113        -0.063      15

VASP's OSZICAR for Zn6HI11, on the final 3×3×2 k-mesh:
       N       E                     dE             d eps       ncg     rms          rms(c)
DAV:   1    -0.332831310377E+03   -0.33283E+03   -0.36278E+00  2952   0.138E+01    0.397E+00
DAV:   2    -0.332784115965E+03    0.47194E-01   -0.47730E-01  3336   0.133E+01    0.249E+00
DAV:   3    -0.332785920102E+03   -0.18041E-02   -0.95908E-02  3112   0.968E+00    0.877E-01
DAV:   4    -0.332785210940E+03    0.70916E-03   -0.27616E-02  3200   0.680E+00    0.190E-01
DAV:   5    -0.332785739048E+03   -0.52811E-03   -0.72769E-03  3136   0.151E+00    0.217E-01
DAV:   6    -0.332785791238E+03   -0.52189E-04   -0.10921E-03  3200   0.543E-01    0.179E-01
DAV:   7    -0.332785801042E+03   -0.98040E-05   -0.41044E-04  2968   0.500E-01    0.448E-02
DAV:   8    -0.332785805556E+03   -0.45141E-05   -0.20652E-04  2968   0.497E-01    0.360E-02
DAV:   9    -0.332785815175E+03   -0.96194E-05   -0.67231E-05  2104   0.101E-01    0.313E-02
DAV:  10    -0.332785829155E+03   -0.13980E-04   -0.19584E-05  1888   0.245E-01    0.121E-02
DAV:  11    -0.332785846116E+03   -0.16961E-04   -0.16469E-05  2032   0.122E-01    0.232E-02
DAV:  12    -0.332785835688E+03    0.10428E-04   -0.78782E-06  1440   0.143E-01    0.693E-03
DAV:  13    -0.332785834329E+03    0.13591E-05   -0.50139E-06  1320   0.380E-02
   1 F= -.33278583E+03 E0= -.33278583E+03  d E =-.205621E-20

H, as DFT relaxed it:
I4/mmm; a 3.259, b 3.259, c 4.377, α 90.0, β 90.0, γ 90.0
H 4e 0.000 0.000 0.915
H–H contacts of 0.74 Å.

The relaxation of H on the coarser k-mesh, printed by the script:
step  energy/eV  volume/Å³  force/(eV/Å)  pressure/GPa  cycles
   1   -6.82099     34.557         0.032         -0.14       6
   2   -6.82119      33.87        0.0397        -0.134       6
   3   -6.82227     30.466        0.0217        -0.165       7
   4   -6.82317     26.447        0.0474        -0.107       7
   5   -6.82291     23.083        0.0153        -0.062       7
   6   -6.82331     23.448         0.062         -0.21       7
   7    -6.8239     23.704        0.0618        -0.221       7
   8   -6.82457     23.998        0.0832        -0.002       7
   9   -6.82453     23.014        0.0887         0.046       7
  10   -6.82455     22.412        0.0557         0.019       7
  11   -6.82479      22.33        0.0731          0.05       7
  12    -6.8253       22.6         0.022        -0.061       7
  13   -6.82558     22.986        0.0354        -0.061       7
  14   -6.82573     23.313        0.0419        -0.207       7
  15   -6.82569     23.245        0.0016        -0.133       7

VASP's OSZICAR for H, on the final 13×13×14 k-mesh:
       N       E                     dE             d eps       ncg     rms          rms(c)
DAV:   1    -0.682544131558E+01   -0.68254E+01   -0.38295E-02 18092   0.843E-01    0.783E-02
DAV:   2    -0.682555850059E+01   -0.11719E-03   -0.34585E-04 23426   0.702E-02    0.542E-02
DAV:   3    -0.682563511415E+01   -0.76614E-04   -0.16142E-04 18746   0.566E-02    0.111E-02
DAV:   4    -0.682563195638E+01    0.31578E-05   -0.13531E-05 18740   0.160E-02    0.620E-03
DAV:   5    -0.682563390559E+01   -0.19492E-05   -0.34275E-06 20336   0.896E-03    0.999E-04
DAV:   6    -0.682563388909E+01    0.16495E-07   -0.69452E-08 20978   0.119E-03
   1 F= -.68256339E+01 E0= -.68256339E+01  d E =-.285299E-10

ZnI2, as DFT relaxed it:
P42/nmc (origin choice 1); a 4.166, b 4.166, c 12.411, α 90.0, β 90.0, γ 90.0
Zn 2b 0.000 0.000 0.500
I 4d 0.500 0.000 0.129
Zn has 4 I at 2.63 Å.

The relaxation of ZnI2 on the coarser k-mesh, printed by the script:
step   energy/eV  volume/Å³  force/(eV/Å)  pressure/GPa  cycles
   1  -118.32375    224.837        0.0446        -0.322      12
   2  -118.33454     220.36         0.048        -0.074      14
   3  -118.33883    215.457        0.0029         0.021      16

VASP's OSZICAR for ZnI2, on the final 6×6×2 k-mesh:
       N       E                     dE             d eps       ncg     rms          rms(c)
DAV:   1    -0.118426712681E+03   -0.11843E+03   -0.17037E+00  2600   0.248E+01    0.250E+00
DAV:   2    -0.118374204522E+03    0.52508E-01   -0.43276E-01  2336   0.213E+01    0.152E+00
DAV:   3    -0.118376528462E+03   -0.23239E-02   -0.19949E-02  2720   0.376E+00    0.691E-01
DAV:   4    -0.118376239558E+03    0.28890E-03   -0.27633E-03  2240   0.589E-01    0.597E-02
DAV:   5    -0.118376226226E+03    0.13333E-04   -0.20569E-04  2624   0.254E-01    0.759E-02
DAV:   6    -0.118376227524E+03   -0.12979E-05   -0.12685E-05  2296   0.236E-02
   1 F= -.11837623E+03 E0= -.11837623E+03  d E =-.163105E-11

The lowest states of the two searches for Zn7H2I12, in the potential:
group  atoms  Å³/atom  meV/atom
C2        21    32.61       0.0
C2        21    32.59       0.6
P1        21    32.94       1.2
P1        42    32.74       1.2
P1        42    33.05       1.4
P1        21    33.15       1.5
P1        21    32.96       2.4
P1        21    32.86       2.8
P1        42    32.95       2.9
P1        42    33.48       3.2
P1        42    33.09       5.0
P1        42    33.18       6.4

The lowest of them:
C2; a 13.887, b 5.148, c 20.003, α 90.0, β 106.7, γ 90.0
Zn 4c 0.986 0.669 0.654
Zn 2b 0.000 0.188 0.500
Zn 4c 0.966 0.258 0.231
Zn 4c 0.824 0.738 0.077
H 4c 0.943 0.464 0.288
I 4c 0.115 0.947 0.610
I 4c 0.133 0.447 0.456
I 4c 0.123 0.964 0.288
I 4c 0.800 0.981 0.186
I 4c 0.994 0.481 0.121
I 4c 0.654 0.484 0.033
Zn has 4 H/I at 1.66–2.64 Å.

The lowest states of the two searches for Zn5HI9, in the potential:
group  atoms  Å³/atom  meV/atom
P2        30    34.64       0.0
P1        30    34.16       0.9
Pc        60    34.54       1.0
C2        30    34.64       1.3
P2        30    34.49       1.4
P21       30    34.83       1.6
P1        30    34.89       1.8
P1        30    35.54       2.1
P-1       30    35.57       2.3
P1        30    33.49       2.6
P1        30    34.87       3.8
C2        30    35.11       3.8

The lowest of them:
P2; a 13.586, b 5.386, c 14.348, α 90.0, β 98.2, γ 90.0
Zn 2e 0.786 0.343 0.396
Zn 2e 0.571 0.845 0.294
Zn 2e 0.354 0.345 0.194
Zn 2e 0.138 0.859 0.097
Zn 1a 0.000 0.252 0.000
Zn 1b 0.000 0.842 0.500
H 2e 0.898 0.074 0.985
I 2e 0.935 0.089 0.347
I 2e 0.995 0.570 0.140
I 2e 0.720 0.592 0.244
I 2e 0.502 0.092 0.141
I 2e 0.720 0.587 0.959
I 2e 0.425 0.590 0.347
I 2e 0.212 0.084 0.253
I 2e 0.852 0.589 0.550
I 2e 0.638 0.090 0.448
Zn has 4 H/I at 1.67–2.65 Å.

The lowest states of the two searches for Zn3HI5, in the potential:
group  atoms  Å³/atom  meV/atom
Pna21     36    33.77       0.0
C2        18    31.96       1.5
Cm        18    33.03       3.2
C2        18    32.02       3.5
Cm        18    32.84       3.5
C2        18    32.36       5.3
P-1       18    34.63      13.5
P-1       18    34.78      14.4
P1        18    34.87      14.5
P1        18    34.88      14.5
P-1       18    34.81      14.6
P-1       18    34.65      14.7

The lowest of them:
Pna21; a 13.525, b 9.306, c 9.659, α 90.0, β 90.0, γ 90.0
Zn 4a 0.004 0.463 0.423
Zn 4a 0.980 0.245 0.653
Zn 4a 0.268 0.709 0.939
H 4a 0.000 0.408 0.586
I 4a 0.102 0.292 0.256
I 4a 0.856 0.089 0.511
I 4a 0.856 0.903 0.155
I 4a 0.172 0.499 0.821
I 4a 0.912 0.284 0.906
Zn has 4 H/I at 1.66–2.63 Å.

The lowest states of the two searches for Zn6HI11, in the potential:
group  atoms  Å³/atom  meV/atom
P1        18    35.83       0.0
P1        36    34.16       0.2
P1        18    36.09       0.3
P1        36    34.04       1.1
P1        36    34.56       1.8
P1        18    36.27       1.9
P1        18    36.27       1.9
P1        36    35.05       2.3
P1        36    34.25       3.3
P1        36    34.33       3.5
P1        18    34.54       3.8
P1        36    35.51       4.2

The lowest of them:
P1; a 7.951, b 8.208, c 11.254, α 97.4, β 99.3, γ 114.3
Zn 0.576 0.683 0.910
Zn 0.026 0.195 0.426
Zn 0.124 0.813 0.967
Zn 0.534 0.604 0.530
Zn 0.816 0.961 0.694
Zn 0.491 0.168 0.303
H 0.633 0.829 0.575
I 0.517 0.439 0.714
I 0.956 0.280 0.639
I 0.839 0.653 0.067
I 0.690 0.981 0.280
I 0.071 0.835 0.734
I 0.233 0.012 0.425
I 0.694 0.021 0.889
I 0.326 0.157 0.079
I 0.214 0.506 0.367
I 0.273 0.585 0.998
I 0.731 0.511 0.393
Zn has 4 H/I at 1.65–2.65 Å.

The lowest states of the two searches for Zn2HI3, in the potential:
group  atoms  Å³/atom  meV/atom
C2221     12    29.57       0.0
P1        24    29.70       2.5
C2        24    29.89       4.7
C2        12    29.83       5.2
C2        12    29.82       5.2
P1        24    29.84       5.3
P1        24    29.91       7.8
P1        24    31.38       8.5
C2        36    29.36       9.3
C2        36    29.36       9.3
P1        24    30.00       9.7
P-1       24    31.45       9.8

The lowest of them:
C2221; a 4.927, b 13.712, c 10.505, α 90.0, β 90.0, γ 90.0
Zn 8c 0.796 0.212 0.358
H 4b 0.000 0.261 0.250
I 8c 0.988 0.137 0.937
I 4b 0.000 0.424 0.750
Zn has 4 H/I at 1.66–2.64 Å.

The lowest states of the two searches for Zn7HI13, in the potential:
group  atoms  Å³/atom  meV/atom
P1        42    35.01       0.0
P1        42    35.15       1.3
P1        42    35.16       2.8
P1        42    35.41       3.1
P1        42    35.26       3.1
P1        42    35.19       3.1
P2        42    35.11       4.7
P-1       42    34.19       4.9
P2        42    35.01       5.3
P-1       42    34.25       5.6
P1        21    35.24       6.1
P-1       42    34.30       6.1

The lowest of them:
P1; a 5.690, b 8.637, c 29.981, α 86.7, β 88.8, γ 89.3
Zn 0.190 0.589 0.511
Zn 0.218 0.331 0.431
Zn 0.728 0.111 0.359
Zn 0.237 0.889 0.288
Zn 0.744 0.666 0.218
Zn 0.740 0.412 0.138
Zn 0.249 0.188 0.069
Zn 0.757 0.964 0.999
Zn 0.776 0.710 0.919
Zn 0.288 0.482 0.848
Zn 0.804 0.246 0.782
Zn 0.208 0.113 0.728
Zn 0.271 0.961 0.630
Zn 0.677 0.825 0.576
H 0.475 0.830 0.617
H 0.004 0.243 0.741
I 0.444 0.332 0.507
I 0.491 0.444 0.066
I 0.963 0.081 0.433
I 0.462 0.830 0.500
I 0.481 0.857 0.361
I 0.963 0.585 0.436
I 0.994 0.632 0.290
I 0.481 0.368 0.359
I 0.495 0.412 0.214
I 0.985 0.144 0.286
I 0.997 0.160 0.143
I 0.485 0.917 0.214
I 0.495 0.931 0.072
I 0.988 0.666 0.143
I 0.007 0.707 0.994
I 0.960 0.061 0.571
I 0.513 0.464 0.923
I 0.010 0.215 0.996
I 0.026 0.236 0.858
I 0.526 0.967 0.924
I 0.521 0.010 0.786
I 0.032 0.738 0.845
I 0.034 0.851 0.700
I 0.538 0.498 0.773
I 0.937 0.571 0.586
I 0.445 0.223 0.657
Zn has 4 H/I at 1.66–2.66 Å.
